# Excerpts of the DFT runs: K2Na2Ca10Ag3HgCl28

Calculated with VASP (r²SCAN+rVV10).

The nominal charges in K2Na2Ca10Ag3HgCl28 are K +1, Na +1, Ca +2, Ag +1, Hg +1 and Cl -1.

VASP, the last line of OSZICAR for every state that had DFT:
polymorph F1, state F1-1, 46 atoms: 1 F= -.51053450E+03 E0= -.51053450E+03  d E =-.761627E-05  mag=     0.9995
    E0 / atoms = -510.53450 / 46 = -11.09858 eV
polymorph F3-1, state F3-1, 46 atoms: 1 F= -.51047240E+03 E0= -.51046430E+03  d E =-.162019E-01  mag=     0.0039
    E0 / atoms = -510.46430 / 46 = -11.09705 eV
polymorph F1-6, state F1-6, 46 atoms: 1 F= -.51044960E+03 E0= -.51044960E+03  d E =-.132877E-21  mag=     1.0001
    E0 / atoms = -510.44960 / 46 = -11.09673 eV
polymorph S56, state S56, 46 atoms: 1 F= -.51036699E+03 E0= -.51036644E+03  d E =-.109281E-02  mag=     0.9903
    E0 / atoms = -510.36644 / 46 = -11.09492 eV
polymorph F2, state F2-1, 46 atoms: 1 F= -.51036567E+03 E0= -.51035750E+03  d E =-.163517E-01  mag=    -0.0003
    E0 / atoms = -510.35750 / 46 = -11.09473 eV
polymorph S68, state S68, 46 atoms: 1 F= -.51035429E+03 E0= -.51035402E+03  d E =-.546696E-03  mag=     0.9969
    E0 / atoms = -510.35402 / 46 = -11.09465 eV
polymorph S68, state S87, 46 atoms: 1 F= -.51031589E+03 E0= -.51031576E+03  d E =-.262274E-03  mag=     0.9960
    E0 / atoms = -510.31576 / 46 = -11.09382 eV
polymorph S15, state S15, 46 atoms: 1 F= -.51031483E+03 E0= -.51031407E+03  d E =-.151816E-02  mag=     0.9879
    E0 / atoms = -510.31407 / 46 = -11.09378 eV
polymorph F2-10, state F2-10, 46 atoms: 1 F= -.51030920E+03 E0= -.51030194E+03  d E =-.145129E-01
    E0 / atoms = -510.30194 / 46 = -11.09352 eV
polymorph F3, state F3-18, 46 atoms: 1 F= -.51030355E+03 E0= -.51030157E+03  d E =-.397055E-02  mag=     0.9871
    E0 / atoms = -510.30157 / 46 = -11.09351 eV
polymorph S163, state S163, 46 atoms: 1 F= -.51027216E+03 E0= -.51027216E+03  d E =-.102718E-11  mag=     1.0001
    E0 / atoms = -510.27216 / 46 = -11.09287 eV
polymorph S91, state S91, 46 atoms: 1 F= -.51023971E+03 E0= -.51023913E+03  d E =-.116745E-02  mag=     0.9866
    E0 / atoms = -510.23913 / 46 = -11.09215 eV
polymorph F2, state F2-31, 46 atoms: 1 F= -.51023963E+03 E0= -.51023815E+03  d E =-.296324E-02  mag=     0.9775
    E0 / atoms = -510.23815 / 46 = -11.09213 eV
polymorph F2, state F2-98, 46 atoms: 1 F= -.51021677E+03 E0= -.51020412E+03  d E =-.253032E-01  mag=     0.3047
    E0 / atoms = -510.20412 / 46 = -11.09139 eV
polymorph F3, state F3-137, 46 atoms: 1 F= -.51019971E+03 E0= -.51019920E+03  d E =-.101730E-02  mag=     0.9923
    E0 / atoms = -510.19920 / 46 = -11.09129 eV
polymorph F1, state F1-311, 46 atoms: 1 F= -.51019319E+03 E0= -.51019319E+03  d E =-.478220E-05  mag=     1.0005
    E0 / atoms = -510.19319 / 46 = -11.09116 eV
polymorph S1410, state S1410, 46 atoms: 1 F= -.51009417E+03 E0= -.51009417E+03  d E =-.464427E-13  mag=     0.9997
    E0 / atoms = -510.09417 / 46 = -11.08900 eV
polymorph F2, state F2-238, 46 atoms: 1 F= -.51008865E+03 E0= -.51008650E+03  d E =-.430731E-02  mag=     0.9641
    E0 / atoms = -510.08650 / 46 = -11.08884 eV
polymorph F3, state F3-282, 46 atoms: 1 F= -.51007077E+03 E0= -.51007077E+03  d E =-.109877E-14  mag=     0.9996
    E0 / atoms = -510.07077 / 46 = -11.08849 eV
polymorph S811, state S811, 46 atoms: 1 F= -.51001204E+03 E0= -.51001204E+03  d E =-.924816E-37  mag=     1.0002
    E0 / atoms = -510.01204 / 46 = -11.08722 eV
polymorph F1, state F1-816, 46 atoms: 1 F= -.50996524E+03 E0= -.50996524E+03  d E =-.506595E-07  mag=     1.0001
    E0 / atoms = -509.96524 / 46 = -11.08620 eV
polymorph F1, state F1-1367, 46 atoms: 1 F= -.50989342E+03 E0= -.50989342E+03  d E =-.757739E-05  mag=     1.0001
    E0 / atoms = -509.89342 / 46 = -11.08464 eV
polymorph F3, state F3-646, 46 atoms: 1 F= -.50983128E+03 E0= -.50983128E+03  d E =-.622795E-19  mag=     0.9999
    E0 / atoms = -509.83128 / 46 = -11.08329 eV
polymorph F1, state F1-SQS, 46 atoms: 1 F= -.50954582E+03 E0= -.50954581E+03  d E =-.100317E-04  mag=     1.0001
    E0 / atoms = -509.54581 / 46 = -11.07708 eV
The same for the competing phases that are in no reaction up to 1200 K:
Ca2Cl7Na3, 24 atoms: 1 F= -.20539471E+03 E0= -.20539471E+03  d E =-.656605E-13
    E0 / atoms = -205.39471 / 24 = -8.55811 eV
AgCl (a lone molecule), 2 atoms: 1 F= -.23309711E+02 E0= -.23309711E+02  d E =-.561148E-47
    E0 / atoms = -23.30971 / 2 = -11.65486 eV
ClK (a lone molecule), 2 atoms: 1 F= -.16180368E+02 E0= -.16180368E+02  d E =-.101511E-24
    E0 / atoms = -16.18037 / 2 = -8.09018 eV
ClNa (a lone molecule), 2 atoms: 1 F= -.10822430E+02 E0= -.10822430E+02  d E =-.347209E-23
    E0 / atoms = -10.82243 / 2 = -5.41122 eV
CaCl2 (a lone molecule), 3 atoms: 1 F= -.28128911E+02 E0= -.28128911E+02  d E =-.370226E-21
    E0 / atoms = -28.12891 / 3 = -9.37630 eV

VASP's OSZICAR for state F1-1:
       N       E                     dE             d eps       ncg     rms          rms(c)
DAV:   1     0.699374899704E+04    0.69937E+04   -0.19103E+05 20672   0.171E+03
DAV:   2     0.758996922057E+03   -0.62348E+04   -0.60237E+04 27144   0.776E+02
DAV:   3    -0.513128969389E+03   -0.12721E+04   -0.12252E+04 32628   0.371E+02
DAV:   4    -0.655042909182E+03   -0.14191E+03   -0.13753E+03 31856   0.145E+02
DAV:   5    -0.669115372553E+03   -0.14072E+02   -0.13767E+02 32944   0.418E+01
DAV:   6    -0.671020906331E+03   -0.19055E+01   -0.18664E+01 32416   0.136E+01    0.405E+01
DAV:   7    -0.518838074545E+03    0.15218E+03   -0.76370E+01 26856   0.368E+01    0.276E+01
DAV:   8    -0.512975104599E+03    0.58630E+01   -0.15478E+01 34952   0.135E+01    0.249E+01
DAV:   9    -0.510086055643E+03    0.28890E+01   -0.14159E+01 31312   0.115E+01    0.170E+01
DAV:  10    -0.510629585959E+03   -0.54353E+00   -0.35950E+00 30768   0.783E+00    0.590E+00
DAV:  11    -0.510538348274E+03    0.91238E-01   -0.85002E-01 33392   0.491E+00    0.186E+00
DAV:  12    -0.510542410301E+03   -0.40620E-02   -0.12871E-01 30784   0.139E+00    0.113E+00
DAV:  13    -0.510538751228E+03    0.36591E-02   -0.18320E-02 33288   0.914E-01    0.687E-01
DAV:  14    -0.510536990035E+03    0.17612E-02   -0.14911E-02 29040   0.585E-01    0.288E-01
DAV:  15    -0.510535726003E+03    0.12640E-02   -0.49864E-03 31904   0.463E-01    0.186E-01
DAV:  16    -0.510534918193E+03    0.80781E-03   -0.34390E-03 30352   0.240E-01    0.140E-01
DAV:  17    -0.510534819297E+03    0.98897E-04   -0.23365E-03 30776   0.195E-01    0.104E-01
DAV:  18    -0.510534647471E+03    0.17183E-03   -0.32823E-04 28728   0.827E-02    0.699E-02
DAV:  19    -0.510534517238E+03    0.13023E-03   -0.18627E-04 27272   0.691E-02    0.335E-02
DAV:  20    -0.510534480889E+03    0.36350E-04   -0.29645E-04 27584   0.640E-02    0.315E-02
DAV:  21    -0.510534498729E+03   -0.17840E-04   -0.17543E-04 25624   0.444E-02    0.227E-02
DAV:  22    -0.510534499945E+03   -0.12161E-05   -0.62989E-06 15208   0.140E-02
   1 F= -.51053450E+03 E0= -.51053450E+03  d E =-.761627E-05  mag=     0.9995

VASP's OUTCAR for state F1-1, positions and forces, with the atoms in the order Na Na Cl Cl Cl Cl Cl Cl Cl Cl Cl Cl Cl Cl Cl Cl Cl Cl Cl Cl Cl Cl Cl Cl Cl Cl Cl Cl Cl Cl K K Ca Ca Ca Ca Ca Ca Ca Ca Ca Ca Ag Ag Ag Hg:
 POSITION                                       TOTAL-FORCE (eV/Angst)
 -----------------------------------------------------------------------------------
      5.44133     -1.20086      4.50243         0.001742      0.001970      0.002126
      2.68147     -3.66596     11.42216         0.001808      0.003933     -0.001666
      2.53333      4.08948      8.58617         0.000615      0.000023     -0.000029
      4.21547      5.69320      0.27756        -0.021877      0.003820     -0.005495
      2.49058     -1.24016      9.63891        -0.000897      0.001176      0.000308
      0.80244      5.41078      2.13355         0.000096      0.005577     -0.008710
      6.84238      2.93365      0.12045         0.007030     -0.008872     -0.001182
     -0.19381      7.39640      5.08389         0.002598     -0.003982     -0.001242
      2.72523     -1.04118      3.55849        -0.001551     -0.000191     -0.000838
     -0.37156      7.21160      8.55312        -0.000172     -0.001396     -0.000017
      6.13379      9.98201      5.09942        -0.001053     -0.004917      0.006611
      5.03444      6.51996      6.73465         0.000307     -0.001425     -0.000835
     -1.09122      3.72162      6.63251         0.002907      0.000114     -0.002598
      3.56533      2.24323      1.87548        -0.001582     -0.002010      0.001047
     -0.20743      1.89227      9.83104        -0.008854      0.001579      0.008609
      3.47194      7.87439      3.30334        -0.001567      0.003271     -0.000519
     -0.86239     -1.71953      8.56122        -0.000269     -0.000552     -0.001968
      0.98583     -0.06725      0.24123        -0.000376     -0.000258      0.000134
      5.87902      4.63229      9.59745         0.000924     -0.004728      0.007622
      6.11258     -0.38997      1.99831         0.000478      0.000592      0.001445
      1.52117      8.92438      0.12446        -0.000887     -0.002676     -0.002600
      5.15722      1.53738      5.08814        -0.000289      0.003499     -0.000925
      6.06672      4.81275      3.48271        -0.015974     -0.001663     -0.000665
      4.98372      1.35357      8.53352         0.001676     -0.000926      0.001186
      2.76463      4.13273      5.12519        -0.006894      0.000292      0.004597
      1.63268      0.67634      6.71081        -0.001027     -0.000797      0.002292
      2.25633      9.50957      6.66885         0.000205     -0.002706     -0.003323
      6.95954      8.22747      1.94374         0.003951     -0.005511     -0.006288
      3.14355      7.71252      9.87311        -0.000795     -0.000535      0.001549
      0.06251      1.99934      3.28527        -0.003952     -0.003340     -0.003853
      1.12604      3.00219      0.15976        -0.001133     -0.000376     -0.001461
      4.53800      8.77012      0.15592        -0.002079      0.000184     -0.001466
      5.92560      7.38393      4.34517        -0.001165      0.001026     -0.000328
      2.36137      1.46234      9.22312         0.000626     -0.001993     -0.000734
      1.53462     -2.08254      6.93944         0.000001     -0.000251      0.002324
     -0.15384      4.49650      9.03470         0.003802      0.003249     -0.001906
      6.18564      2.21486      2.63607         0.001507      0.000691     -0.000060
      2.51729      1.55278      4.31313        -0.003280     -0.002354      0.000137
      5.74620      7.33332      9.27872         0.000251      0.000717      0.000031
      4.93029      3.75813      6.97598         0.000044     -0.000783      0.002526
      5.19532     -1.36572      8.99731         0.001284     -0.001510      0.000214
      0.85156      8.07804      2.60544         0.000598      0.000638      0.002098
      0.08369      4.64001      4.55085         0.006823      0.003413      0.016450
      3.41531      5.03130      2.69276         0.002251      0.003110     -0.005984
      0.00461     -0.73018      2.60251         0.002205      0.003784     -0.006774
      7.08410      5.79689      0.14652         0.031944      0.011093      0.000157
 -----------------------------------------------------------------------------------
    total drift:                               -0.000343      0.008160      0.001341
